# Inelastic neutron scattering: Ba2Ge3Br16, polymorph S7

The nominal charges in Ba2Ge3Br16 are Ba +2, Ge +4 and Br -1.

Inelastic neutron scattering of polymorph S7: peaks of a powder's coherent one-phonon spectrum at 20 K, from the learned potential's phonons, averaged over Q from 2 to 10 1/Å
A peak is a bin, 0.56 meV wide, that stands over three combined standard errors above the dip between it and any higher one. The search starts after the first bin that lies wholly above 0.1 THz, and at most the ten highest are listed.
| Energy (meV) | THz | S (fm² per meV and atom) | Standard error of S over ten batches of directions |
| --- | --- | --- | --- |
| 1.4 | 0.34 | 1.5092 | ±0.0439 |
| 7.1 | 1.71 | 0.2852 | ±0.0037 |
| 8.2 | 1.98 | 0.0710 | ±0.0019 |
| 9.9 | 2.39 | 0.2571 | ±0.0045 |
| 11.6 | 2.80 | 0.2050 | ±0.0030 |
| 13.8 | 3.35 | 0.4192 | ±0.0048 |
| 29.1 | 7.03 | 0.0688 | ±0.0007 |
| 39.8 | 9.63 | 0.0606 | ±0.0007 |
| 40.9 | 9.90 | 0.0531 | ±0.0014 |
| 42.1 | 10.17 | 0.0571 | ±0.0010 |

Limits and warnings
The bars cover the sampling alone. Incoherent scattering, absorption, scattering by several phonons and the modes' widths are left out, as is which Q and E an instrument can reach.
In S7 53% of the rms force at 300 K isn't harmonic, so its values at that temperature and above are rough.
No separate long-range electric term is added to the phonons, so the splitting of longitudinal from transverse optical modes is missing at Γ and rough near it.

Wall time and hardware
The phonons, the pair distributions and the neutron spectra together, in the learned potential, for S7 (42 atoms in the cell): 40 s on one H100 and 20 CPU cores, both shared with up to five other calculations.
